# More states and competing phases in DFT: K2Na5Li19Cu4Ag2Cl32

DFT here is VASP in r²SCAN+rVV10.

AgCl, as DFT relaxed it:
Fm-3m; a 5.501, b 5.501, c 5.501, α 90.0, β 90.0, γ 90.0
Ag 4a 0.000 0.000 0.000
Cl 4b 0.500 0.000 0.000
Ag has 6 Cl at 2.75 Å.

The relaxation of AgCl on the coarser k-mesh, printed by the script:
step  energy/eV  volume/Å³  force/(eV/Å)  pressure/GPa  cycles
   1  -25.82283     42.888             0        -1.427       8
   2  -25.82828     42.036             0        -0.418      12
   3   -25.8289     41.612             0         0.152      11

VASP's OSZICAR for AgCl, on the final 7×7×7 k-mesh:
       N       E                     dE             d eps       ncg     rms          rms(c)
DAV:   1    -0.258388770981E+02   -0.25839E+02   -0.69300E-01  1616   0.733E+00    0.960E-01
DAV:   2    -0.258319065239E+02    0.69706E-02   -0.34863E-02  1920   0.233E+00    0.648E-01
DAV:   3    -0.258307514346E+02    0.11551E-02   -0.31037E-03  1952   0.574E-01    0.261E-01
DAV:   4    -0.258305818717E+02    0.16956E-03   -0.91029E-04  1888   0.461E-01    0.364E-02
DAV:   5    -0.258305673550E+02    0.14517E-04   -0.91339E-05  1968   0.148E-01    0.170E-02
DAV:   6    -0.258305715452E+02   -0.41901E-05   -0.65612E-06  1952   0.157E-02    0.820E-03
DAV:   7    -0.258305732684E+02   -0.17232E-05   -0.80796E-07  1744   0.570E-03    0.143E-03
DAV:   8    -0.258305732794E+02   -0.10985E-07   -0.10670E-07  1184   0.411E-03
   1 F= -.25830573E+02 E0= -.25830573E+02  d E =-.128356E-15

Ag, as DFT relaxed it:
Fm-3m; a 4.077, b 4.077, c 4.077, α 90.0, β 90.0, γ 90.0
Ag 4a 0.000 0.000 0.000
Ag has 12 neighbours at 2.88 Å.

The relaxation of Ag on the coarser k-mesh, printed by the script:
step  energy/eV  volume/Å³  force/(eV/Å)  pressure/GPa  cycles
   1  -18.77805     17.445             0        -3.073       8
   2  -18.78303     16.865             0         0.526      11
   3  -18.78316     16.947             0        -0.042      11

VASP's OSZICAR for Ag, on the final 14×14×14 k-mesh:
       N       E                     dE             d eps       ncg     rms          rms(c)
DAV:   1    -0.187787580896E+02   -0.18779E+02   -0.31800E-01  8416   0.785E+00    0.956E-01
DAV:   2    -0.187648944422E+02    0.13864E-01   -0.16032E-02  7904   0.272E+00    0.458E-01
DAV:   3    -0.187645590341E+02    0.33541E-03   -0.11151E-03  6632   0.341E-01    0.224E-01
DAV:   4    -0.187640733565E+02    0.48568E-03   -0.45088E-04  7256   0.281E-01    0.179E-02
DAV:   5    -0.187640850749E+02   -0.11718E-04   -0.10723E-05  6832   0.247E-02    0.825E-03
DAV:   6    -0.187640863465E+02   -0.12716E-05   -0.80776E-07  6624   0.837E-03    0.156E-03
DAV:   7    -0.187640861744E+02    0.17216E-06   -0.16396E-07  5536   0.361E-03
   1 F= -.18764086E+02 E0= -.18763301E+02  d E =-.157020E-02

LiCuCl2, as DFT relaxed it:
I-42d; a 5.349, b 5.349, c 10.820, α 90.0, β 90.0, γ 90.0
Li 4b 0.000 0.500 0.750
Cu 4a 0.500 0.000 0.750
Cl 8d 0.250 0.754 0.875
Li has 4 Cl at 2.34 Å; Cu has 4 Cl at 2.31 Å.

The relaxation of LiCuCl2 on the coarser k-mesh, printed by the script:
step  energy/eV  volume/Å³  force/(eV/Å)  pressure/GPa  cycles
   1  -62.78921    157.938        0.0048        -0.844      10
   2  -62.79705      154.8        0.0012        -0.089      13

VASP's OSZICAR for LiCuCl2, on the final 5×5×4 k-mesh:
       N       E                     dE             d eps       ncg     rms          rms(c)
DAV:   1    -0.628278211535E+02   -0.62828E+02   -0.15024E+00  2996   0.840E+00    0.288E+00
DAV:   2    -0.628033983466E+02    0.24423E-01   -0.47495E-01  4024   0.930E+00    0.161E+00
DAV:   3    -0.627944286821E+02    0.89697E-02   -0.83013E-02  4212   0.374E+00    0.800E-01
DAV:   4    -0.627968632790E+02   -0.24346E-02   -0.57021E-03  3984   0.497E-01    0.161E-01
DAV:   5    -0.627971381952E+02   -0.27492E-03   -0.11774E-03  4176   0.425E-01    0.747E-02
DAV:   6    -0.627971543834E+02   -0.16188E-04   -0.17562E-04  4232   0.146E-01    0.207E-02
DAV:   7    -0.627971546304E+02   -0.24697E-06   -0.36087E-05  4488   0.488E-02    0.135E-02
DAV:   8    -0.627971589233E+02   -0.42930E-05   -0.22461E-06  1904   0.162E-02    0.543E-03
DAV:   9    -0.627971539445E+02    0.49789E-05   -0.10099E-06  1812   0.661E-03    0.138E-03
DAV:  10    -0.627971535840E+02    0.36045E-06   -0.25286E-07  1784   0.510E-03
   1 F= -.62797154E+02 E0= -.62797154E+02  d E =-.861800E-28

Li3CuCl4, as DFT relaxed it:
R3m; a 3.822, b 3.822, c 37.281, α 90.0, β 90.0, γ 120.0
Li 3a 0.667 0.333 0.082
Li 3a 0.333 0.667 0.167
Li 3a 0.000 0.000 0.251
Cu 3a 0.667 0.333 0.333
Cl 3a 0.000 0.000 0.062
Cl 3a 0.667 0.333 0.145
Cl 3a 0.333 0.667 0.230
Cl 3a 0.000 0.000 0.314
Li has 4 Cl at 2.33–2.36 Å; Cu has 4 Cl at 2.32 Å.

The relaxation of Li3CuCl4 on the coarser k-mesh, printed by the script:
step  energy/eV  volume/Å³  force/(eV/Å)  pressure/GPa  cycles
   1  -59.36071    160.165        0.0584        -0.646      14
   2  -59.36591    156.983         0.062         -0.01      14
   3  -59.36704    157.215        0.0056        -0.104      16

VASP's OSZICAR for Li3CuCl4, on the final 7×7×2 k-mesh:
       N       E                     dE             d eps       ncg     rms          rms(c)
DAV:   1    -0.593613893120E+02   -0.59361E+02   -0.10367E+00  2856   0.751E+00    0.213E+00
DAV:   2    -0.593644075823E+02   -0.30183E-02   -0.59864E-02  3960   0.247E+00    0.131E+00
DAV:   3    -0.593672333284E+02   -0.28257E-02   -0.15422E-02  3736   0.150E+00    0.618E-01
DAV:   4    -0.593681486906E+02   -0.91536E-03   -0.86425E-03  4128   0.114E+00    0.129E-01
DAV:   5    -0.593682298245E+02   -0.81134E-04   -0.61161E-04  3392   0.198E-01    0.638E-02
DAV:   6    -0.593681982257E+02    0.31599E-04   -0.12949E-04  3888   0.829E-02    0.227E-02
DAV:   7    -0.593682277850E+02   -0.29559E-04   -0.21625E-05  3792   0.604E-02    0.120E-02
DAV:   8    -0.593682159885E+02    0.11797E-04   -0.11474E-05  3256   0.354E-02    0.865E-03
DAV:   9    -0.593682131847E+02    0.28038E-05   -0.41160E-06  3088   0.245E-02    0.282E-03
DAV:  10    -0.593682130787E+02    0.10599E-06   -0.54814E-06  2888   0.127E-02
   1 F= -.59368213E+02 E0= -.59368213E+02  d E =-.315461E-39

Li2CuCl3, as DFT relaxed it:
Imm2; a 3.831, b 11.430, c 5.359, α 90.0, β 90.0, γ 90.0
Li 4d 0.500 0.666 0.247
Cu 2b 0.500 0.000 0.250
Cl 2a 0.000 0.000 0.005
Cl 4d 0.000 0.666 0.997
Li has 4 Cl at 2.34–2.35 Å; Cu has 4 Cl at 2.32 Å.

The relaxation of Li2CuCl3 on the coarser k-mesh, printed by the script:
step  energy/eV  volume/Å³  force/(eV/Å)  pressure/GPa  cycles
   1  -45.37275    119.955        0.0193        -0.778      12
   2  -45.37885    117.571        0.0226         -0.09      12
   3   -45.3792    117.324        0.0033        -0.101      13

VASP's OSZICAR for Li2CuCl3, on the final 6×5×4 k-mesh:
       N       E                     dE             d eps       ncg     rms          rms(c)
DAV:   1    -0.453874591302E+02   -0.45387E+02   -0.97642E-01  3736   0.770E+00    0.219E+00
DAV:   2    -0.453797346855E+02    0.77244E-02   -0.18805E-01  5336   0.554E+00    0.124E+00
DAV:   3    -0.453775459824E+02    0.21887E-02   -0.42381E-02  5008   0.264E+00    0.724E-01
DAV:   4    -0.453792584837E+02   -0.17125E-02   -0.48187E-03  5400   0.726E-01    0.114E-01
DAV:   5    -0.453794876516E+02   -0.22917E-03   -0.45037E-04  4960   0.168E-01    0.601E-02
DAV:   6    -0.453795219668E+02   -0.34315E-04   -0.61723E-05  6008   0.689E-02    0.296E-02
DAV:   7    -0.453795525046E+02   -0.30538E-04   -0.21109E-05  5224   0.282E-02    0.114E-02
DAV:   8    -0.453795658011E+02   -0.13296E-04   -0.19319E-06  3104   0.160E-02    0.315E-03
DAV:   9    -0.453795636687E+02    0.21324E-05   -0.50721E-07  2960   0.604E-03    0.116E-03
DAV:  10    -0.453795640983E+02   -0.42961E-06   -0.15292E-07  2864   0.454E-03
   1 F= -.45379564E+02 E0= -.45379564E+02  d E =-.220873E-34

Li4CuCl5, as DFT relaxed it:
R3m; a 3.827, b 3.827, c 46.670, α 90.0, β 90.0, γ 120.0
Li 3a 0.000 0.000 0.551
Li 3a 0.667 0.333 0.484
Li 3a 0.333 0.667 0.416
Li 3a 0.000 0.000 0.349
Cu 3a 0.333 0.667 0.616
Cl 3a 0.333 0.667 0.666
Cl 3a 0.000 0.000 0.601
Cl 3a 0.667 0.333 0.534
Cl 3a 0.333 0.667 0.467
Cl 3a 0.000 0.000 0.399
Li has 4 Cl at 2.33–2.36 Å; Cu has 4 Cl at 2.32 Å.

The relaxation of Li4CuCl5 on the coarser k-mesh, printed by the script:
step  energy/eV  volume/Å³  force/(eV/Å)  pressure/GPa  cycles
   1  -73.34425    200.994        0.0828        -0.629      10
   2  -73.35048    197.001        0.0875        -0.018      13
   3  -73.35287    197.273        0.0164        -0.108      14

VASP's OSZICAR for Li4CuCl5, on the final 7×7×2 k-mesh:
       N       E                     dE             d eps       ncg     rms          rms(c)
DAV:   1    -0.733530473858E+02   -0.73353E+02   -0.14601E+00  3216   0.865E+00    0.271E+00
DAV:   2    -0.733499668068E+02    0.30806E-02   -0.14644E-01  4656   0.390E+00    0.148E+00
DAV:   3    -0.733521021171E+02   -0.21353E-02   -0.52100E-02  4244   0.230E+00    0.855E-01
DAV:   4    -0.733534768198E+02   -0.13747E-02   -0.12029E-02  4424   0.113E+00    0.126E-01
DAV:   5    -0.733538864203E+02   -0.40960E-03   -0.54444E-04  3960   0.119E-01    0.773E-02
DAV:   6    -0.733539170903E+02   -0.30670E-04   -0.21334E-04  4416   0.125E-01    0.303E-02
DAV:   7    -0.733540133348E+02   -0.96244E-04   -0.60828E-05  4080   0.669E-02    0.155E-02
DAV:   8    -0.733540278147E+02   -0.14480E-04   -0.87061E-06  2728   0.314E-02    0.426E-03
DAV:   9    -0.733540425777E+02   -0.14763E-04   -0.13514E-06  2304   0.108E-02    0.152E-03
DAV:  10    -0.733540430047E+02   -0.42704E-06   -0.87256E-07  2064   0.600E-03
   1 F= -.73354043E+02 E0= -.73354043E+02  d E =-.190771E-48

NaAg5Cl6, as DFT relaxed it:
C2/m; a 6.744, b 11.686, c 6.744, α 90.0, β 109.4, γ 90.0
Na 2a 0.000 0.000 0.000
Ag 4h 0.000 0.166 0.500
Ag 4g 0.000 0.333 0.000
Ag 2d 0.500 0.000 0.500
Cl 8j 0.251 0.333 0.749
Cl 4i 0.748 0.000 0.249
Na has 6 Cl at 2.76 Å; Ag has 6 Cl at 2.74–2.76 Å.

The relaxation of NaAg5Cl6 on the coarser k-mesh, printed by the script:
step   energy/eV  volume/Å³  force/(eV/Å)  pressure/GPa  cycles
   1  -142.36347    259.675        0.0535        -1.518       9
   2  -142.40088    254.516        0.0483        -0.613      11
   3  -142.41019    250.664        0.0264         0.158      12
   4  -142.41044    250.649         0.014         0.168      13

VASP's OSZICAR for NaAg5Cl6, on the final 4×4×4 k-mesh:
       N       E                     dE             d eps       ncg     rms          rms(c)
DAV:   1    -0.142418048665E+03   -0.14242E+03   -0.33778E+00  5300   0.111E+01    0.228E+00
DAV:   2    -0.142412347561E+03    0.57011E-02   -0.20433E-01  7232   0.494E+00    0.151E+00
DAV:   3    -0.142411916469E+03    0.43109E-03   -0.31626E-02  7064   0.139E+00    0.461E-01
DAV:   4    -0.142411532702E+03    0.38377E-03   -0.80475E-03  6536   0.119E+00    0.128E-01
DAV:   5    -0.142411336195E+03    0.19651E-03   -0.73167E-04  6868   0.330E-01    0.311E-02
DAV:   6    -0.142411302783E+03    0.33412E-04   -0.18208E-04  7136   0.127E-01    0.223E-02
DAV:   7    -0.142411292095E+03    0.10688E-04   -0.13349E-05  4660   0.439E-02    0.579E-03
DAV:   8    -0.142411289010E+03    0.30850E-05   -0.73257E-06  3560   0.164E-02
   1 F= -.14241129E+03 E0= -.14241129E+03  d E =-.106226E-79

Na4AgCl5, as DFT relaxed it:
Immm; a 3.926, b 5.534, c 19.549, α 90.0, β 90.0, γ 90.0
Na 4i 0.500 0.500 0.901
Na 4i 0.000 0.000 0.800
Ag 2a 0.000 0.000 0.000
Cl 4j 0.500 0.000 0.700
Cl 4j 0.000 0.500 0.600
Cl 2d 0.000 0.500 0.000
Na has 6 Cl at 2.76–2.78 Å; Ag has 6 Cl at 2.77 Å.

The relaxation of Na4AgCl5 on the coarser k-mesh, printed by the script:
step  energy/eV  volume/Å³  force/(eV/Å)  pressure/GPa  cycles
   1  -79.01771    219.529        0.0241        -0.936      14
   2  -79.03747    215.168        0.0194        -0.313      10
   3  -79.04109    212.373        0.0058         0.126      12

VASP's OSZICAR for Na4AgCl5, on the final 6×5×3 k-mesh:
       N       E                     dE             d eps       ncg     rms          rms(c)
DAV:   1    -0.790684274301E+02   -0.79068E+02   -0.22400E+00  6144   0.127E+01    0.200E+00
DAV:   2    -0.790477470276E+02    0.20680E-01   -0.20470E-01  7008   0.713E+00    0.139E+00
DAV:   3    -0.790440343569E+02    0.37127E-02   -0.56049E-02  6480   0.264E+00    0.529E-01
DAV:   4    -0.790431477256E+02    0.88663E-03   -0.12816E-02  6968   0.136E+00    0.163E-01
DAV:   5    -0.790424741124E+02    0.67361E-03   -0.10671E-03  7104   0.388E-01    0.616E-02
DAV:   6    -0.790420656473E+02    0.40847E-03   -0.46059E-04  7648   0.346E-01    0.389E-02
DAV:   7    -0.790419560578E+02    0.10959E-03   -0.17412E-04  6616   0.159E-01    0.109E-02
DAV:   8    -0.790419269076E+02    0.29150E-04   -0.42432E-05  6072   0.575E-02    0.891E-03
DAV:   9    -0.790419367215E+02   -0.98139E-05   -0.12737E-05  5208   0.443E-02    0.357E-03
DAV:  10    -0.790419391416E+02   -0.24200E-05   -0.94776E-06  5224   0.179E-02
   1 F= -.79041939E+02 E0= -.79041939E+02  d E =-.527950E-17
